# Tests for magnetic moments: Ga3CoCl6

The nominal charges in Ga3CoCl6 are Ga +1, Co +3 and Cl -1.

Our DFT code, spin-polarised r²SCAN+U with U in eV of Co 6.12, polymorph F1 (state F1-1), seeded moments: free atoms (some lines and columns)
Crystal: 40 atoms, lattice volume = 998.283 Å³
Starting moments: Σ|m| = 16 μB on 4 of 40 sites
SCF iter   1: F=-91230.985845 eV  dr2=1.01e3  M=4.699 μB ∫|m|=5.294 μB
SCF iter   2: F=-91785.488922 eV  dr2=3.37e2  M=12.073 μB ∫|m|=12.689 μB
SCF iter  27: F=-92045.591704 eV  dr2=3.42e-4  M=6.000 μB ∫|m|=9.758 μB
SCF iter  52: F=-92045.555130 eV  dr2=3.49e-6  M=6.000 μB ∫|m|=9.925 μB
SCF converged after 52 iterations
Magnetization: 6.0000 μB (199.0000 up, 193.0000 down)
Absolute magnetization: 9.7592 μB (∫|ρ↑−ρ↓|, with the PAW one-centre terms)
E sigma→0 (E₀):  -92045.555130 eV

Our DFT code, spin-polarised r²SCAN+U with U in eV of Co 6.12, polymorph F1 (state F1-1), seeded moments: nominal charges (some lines and columns)
Crystal: 40 atoms, lattice volume = 998.283 Å³
Starting moments: Σ|m| = 15.2 μB on 4 of 40 sites
SCF iter   1: dr2=9.14e2  M=6.734 μB ∫|m|=7.199 μB
SCF iter   2: dr2=1.83e2  M=10.000 μB ∫|m|=12.269 μB
SCF iter  31: F=-92044.908409 eV  dr2=5.63e-5  M=8.000 μB ∫|m|=10.368 μB
SCF iter  61: F=-92044.908655 eV  dr2=3.58e-6  M=8.000 μB ∫|m|=10.373 μB
SCF converged after 61 iterations
Magnetization: 8.0000 μB (200.0000 up, 192.0000 down)
Absolute magnetization: 10.2551 μB (∫|ρ↑−ρ↓|, with the PAW one-centre terms)
E sigma→0 (E₀):  -92044.908655 eV

Our DFT code, spin-polarised r²SCAN+U with U in eV of Co 6.12, polymorph F1 (state F1-1), seeded moments: last state (some lines and columns)
Crystal: 40 atoms, lattice volume = 998.283 Å³
Starting moments: Σ|m| = 5.97 μB on 3 of 40 sites
SCF iter   1: dr2=1.01e3  M=3.548 μB ∫|m|=4.265 μB
SCF iter   2: dr2=1.91e2  M=6.000 μB ∫|m|=6.417 μB
SCF iter  13: F=-92045.709180 eV  dr2=1.87e-3  M=6.000 μB ∫|m|=7.653 μB
SCF iter  24: F=-92045.751165 eV  dr2=9.61e-6  M=6.000 μB ∫|m|=8.446 μB
SCF converged after 24 iterations
Magnetization: 6.0000 μB (199.0000 up, 193.0000 down)
Absolute magnetization: 8.3475 μB (∫|ρ↑−ρ↓|, with the PAW one-centre terms)
E sigma→0 (E₀):  -92045.751165 eV

Our DFT code, spin-polarised r²SCAN+U with U in eV of Co 5.63, polymorph F2 (state F2-1), seeded moments: free atoms (some lines and columns)
Crystal: 40 atoms, lattice volume = 965.919 Å³
Starting moments: Σ|m| = 16 μB on 4 of 40 sites
SCF iter   1: F=-91228.003748 eV  dr2=1.01e3  M=3.103 μB ∫|m|=3.844 μB
SCF iter   2: F=-91691.698136 eV  dr2=4.55e2  M=11.569 μB ∫|m|=11.755 μB
SCF iter  28: F=-92046.228326 eV  dr2=6.99e-4  M=6.000 μB ∫|m|=9.089 μB
SCF iter  54: F=-92046.252890 eV  dr2=2.89e-6  M=6.000 μB ∫|m|=8.564 μB
SCF converged after 54 iterations
Magnetization: 6.0000 μB (199.0000 up, 193.0000 down)
Absolute magnetization: 8.4568 μB (∫|ρ↑−ρ↓|, with the PAW one-centre terms)
E sigma→0 (E₀):  -92046.252890 eV

Our DFT code, spin-polarised r²SCAN+U with U in eV of Co 5.63, polymorph F2 (state F2-1), seeded moments: nominal charges (some lines and columns)
Crystal: 40 atoms, lattice volume = 965.919 Å³
Starting moments: Σ|m| = 15.2 μB on 4 of 40 sites
SCF iter   1: dr2=8.93e2  M=4.822 μB ∫|m|=5.890 μB
SCF iter   2: dr2=1.95e2  M=10.000 μB ∫|m|=11.670 μB
SCF iter  12: F=-92033.066639 eV  dr2=1.59e1  M=6.000 μB ∫|m|=11.158 μB
SCF iter  22: F=-92045.555473 eV  dr2=1.28e-6  M=8.000 μB ∫|m|=9.557 μB
SCF converged after 22 iterations
Magnetization: 8.0000 μB (200.0000 up, 192.0000 down)
Absolute magnetization: 9.4830 μB (∫|ρ↑−ρ↓|, with the PAW one-centre terms)
E sigma→0 (E₀):  -92045.555447 eV

Our DFT code, spin-polarised r²SCAN+U with U in eV of Co 5.63, polymorph F2 (state F2-1), seeded moments: last state (some lines and columns)
Crystal: 40 atoms, lattice volume = 965.919 Å³
Starting moments: Σ|m| = 7.53 μB on 5 of 40 sites
SCF iter   1: dr2=1.01e3  M=2.503 μB ∫|m|=3.189 μB
SCF iter   2: dr2=1.88e2  M=6.000 μB ∫|m|=6.927 μB
SCF iter  15: F=-92046.250668 eV  dr2=4.45e-4  M=6.000 μB ∫|m|=9.191 μB
SCF iter  28: F=-92046.255297 eV  dr2=3.42e-6  M=6.000 μB ∫|m|=8.574 μB
SCF converged after 28 iterations
Magnetization: 6.0000 μB (199.0000 up, 193.0000 down)
Absolute magnetization: 8.4665 μB (∫|ρ↑−ρ↓|, with the PAW one-centre terms)
E sigma→0 (E₀):  -92046.255297 eV

Our DFT code, spin-polarised r²SCAN+U with U in eV of Co 5.7, polymorph S193, seeded moments: free atoms (some lines and columns)
Crystal: 30 atoms, lattice volume = 810.404 Å³
Starting moments: Σ|m| = 12 μB on 3 of 30 sites
SCF iter   1: F=-68391.629928 eV  dr2=7.78e2  M=3.166 μB ∫|m|=3.682 μB
SCF iter   2: F=-68804.045862 eV  dr2=2.88e2  M=10.426 μB ∫|m|=10.689 μB
SCF iter  21: F=-69035.270593 eV  dr2=1.22e-3  M=6.000 μB ∫|m|=6.521 μB
SCF iter  41: F=-69035.289447 eV  dr2=1.97e-6  M=6.000 μB ∫|m|=6.139 μB
SCF converged after 41 iterations
Magnetization: 6.0000 μB (150.0000 up, 144.0000 down)
Absolute magnetization: 6.1325 μB (∫|ρ↑−ρ↓|, with the PAW one-centre terms)
E sigma→0 (E₀):  -69035.289447 eV

Our DFT code, spin-polarised r²SCAN+U with U in eV of Co 5.7, polymorph S193, seeded moments: nominal charges (some lines and columns)
Crystal: 30 atoms, lattice volume = 810.404 Å³
Starting moments: Σ|m| = 11.4 μB on 3 of 30 sites
SCF iter   1: dr2=6.76e2  M=4.835 μB ∫|m|=5.210 μB
SCF iter   2: dr2=1.51e2  M=10.000 μB ∫|m|=10.373 μB
SCF iter  45: F=-69035.222989 eV  dr2=6.65e-4  M=6.000 μB ∫|m|=6.606 μB
SCF iter  89: F=-69035.272186 eV  dr2=3.07e-6  M=6.000 μB ∫|m|=6.117 μB
SCF converged after 89 iterations
Magnetization: 6.0000 μB (150.0000 up, 144.0000 down)
Absolute magnetization: 6.1116 μB (∫|ρ↑−ρ↓|, with the PAW one-centre terms)
E sigma→0 (E₀):  -69035.272186 eV

Our DFT code, spin-polarised r²SCAN+U with U in eV of Co 5.7, polymorph S193, seeded moments: last state (some lines and columns)
Crystal: 30 atoms, lattice volume = 810.404 Å³
Starting moments: Σ|m| = 5.44 μB on 2 of 30 sites
SCF iter   1: dr2=7.84e2  M=2.129 μB ∫|m|=2.811 μB
SCF iter   2: dr2=1.38e2  M=5.991 μB ∫|m|=6.154 μB
SCF iter  10: F=-69035.245514 eV  dr2=6.94e-2  M=6.000 μB ∫|m|=6.120 μB
SCF iter  19: F=-69035.295350 eV  dr2=4.85e-6  M=6.000 μB ∫|m|=6.117 μB
SCF converged after 19 iterations
Magnetization: 6.0000 μB (150.0000 up, 144.0000 down)
Absolute magnetization: 6.1120 μB (∫|ρ↑−ρ↓|, with the PAW one-centre terms)
E sigma→0 (E₀):  -69035.295350 eV

Our DFT code, spin-polarised r²SCAN+U with U in eV of Co 6.07, polymorph S24 (state S128), seeded moments: free atoms (some lines and columns)
Crystal: 40 atoms, lattice volume = 935.372 Å³
Starting moments: Σ|m| = 16 μB on 4 of 40 sites
SCF iter   1: F=-91228.053449 eV  dr2=1.01e3  M=2.911 μB ∫|m|=3.343 μB
SCF iter   2: F=-91787.680727 eV  dr2=3.33e2  M=12.348 μB ∫|m|=12.878 μB
SCF iter  19: F=-92045.173149 eV  dr2=2.05e-4  M=6.000 μB ∫|m|=10.706 μB
SCF iter  36: F=-92045.178683 eV  dr2=1.22e-6  M=6.000 μB ∫|m|=10.751 μB
SCF converged after 36 iterations
Magnetization: 6.0000 μB (199.0000 up, 193.0000 down)
Absolute magnetization: 10.5306 μB (∫|ρ↑−ρ↓|, with the PAW one-centre terms)
E sigma→0 (E₀):  -92045.178683 eV

Our DFT code, spin-polarised r²SCAN+U with U in eV of Co 6.07, polymorph S24 (state S128), seeded moments: nominal charges (some lines and columns)
Crystal: 40 atoms, lattice volume = 935.372 Å³
Starting moments: Σ|m| = 15.2 μB on 4 of 40 sites
SCF iter   1: dr2=8.63e2  M=4.728 μB ∫|m|=5.093 μB
SCF iter   2: dr2=1.89e2  M=10.014 μB ∫|m|=11.846 μB
SCF iter  12: F=-92043.014987 eV  dr2=9.15e-1  M=8.000 μB ∫|m|=12.113 μB
SCF iter  23: F=-92044.724654 eV  dr2=1.57e-7  M=8.000 μB ∫|m|=10.936 μB
SCF converged after 23 iterations
Magnetization: 8.0000 μB (200.0000 up, 192.0000 down)
Absolute magnetization: 10.7807 μB (∫|ρ↑−ρ↓|, with the PAW one-centre terms)
E sigma→0 (E₀):  -92044.724654 eV

Our DFT code, spin-polarised r²SCAN+U with U in eV of Co 6.07, polymorph S24 (state S128), seeded moments: last state (some lines and columns)
Crystal: 40 atoms, lattice volume = 935.372 Å³
Starting moments: Σ|m| = 6.04 μB on 3 of 40 sites
SCF iter   1: dr2=1.01e3  M=2.469 μB ∫|m|=2.700 μB
SCF iter   2: dr2=1.93e2  M=6.408 μB ∫|m|=6.874 μB
SCF iter  15: F=-92045.008654 eV  dr2=5.36e-3  M=6.000 μB ∫|m|=8.043 μB
SCF iter  29: F=-92045.032470 eV  dr2=8.20e-6  M=6.000 μB ∫|m|=8.502 μB
SCF converged after 29 iterations
Magnetization: 6.0000 μB (199.0000 up, 193.0000 down)
Absolute magnetization: 8.3968 μB (∫|ρ↑−ρ↓|, with the PAW one-centre terms)
E sigma→0 (E₀):  -92045.032470 eV

Our DFT code, spin-polarised r²SCAN+U with U in eV of Co 5.7, polymorph S299, seeded moments: free atoms (some lines and columns)
Crystal: 30 atoms, lattice volume = 750.703 Å³
Starting moments: Σ|m| = 12 μB on 3 of 30 sites
SCF iter   1: F=-68466.394919 eV  dr2=7.00e2  M=2.257 μB ∫|m|=2.866 μB
SCF iter   2: F=-68791.673841 eV  dr2=3.02e2  M=10.000 μB ∫|m|=10.497 μB
SCF iter  14: F=-69035.076298 eV  dr2=8.53e-4  M=6.000 μB ∫|m|=7.070 μB
SCF iter  26: F=-69035.092363 eV  dr2=2.10e-6  M=6.000 μB ∫|m|=6.914 μB
SCF converged after 26 iterations
Magnetization: 6.0000 μB (150.0000 up, 144.0000 down)
Absolute magnetization: 6.8702 μB (∫|ρ↑−ρ↓|, with the PAW one-centre terms)
E sigma→0 (E₀):  -69035.092363 eV

Our DFT code, spin-polarised r²SCAN+U with U in eV of Co 5.7, polymorph S299, seeded moments: nominal charges (some lines and columns)
Crystal: 30 atoms, lattice volume = 750.703 Å³
Starting moments: Σ|m| = 11.4 μB on 3 of 30 sites
SCF iter   1: dr2=6.27e2  M=3.616 μB ∫|m|=3.883 μB
SCF iter   2: dr2=1.69e2  M=10.000 μB ∫|m|=10.371 μB
SCF iter  16: F=-69034.352979 eV  dr2=5.70e-3  M=6.000 μB ∫|m|=7.881 μB
SCF iter  31: F=-69034.388093 eV  dr2=3.48e-6  M=6.000 μB ∫|m|=6.904 μB
SCF converged after 31 iterations
Magnetization: 6.0000 μB (150.0000 up, 144.0000 down)
Absolute magnetization: 6.8610 μB (∫|ρ↑−ρ↓|, with the PAW one-centre terms)
E sigma→0 (E₀):  -69034.388093 eV

Our DFT code, spin-polarised r²SCAN+U with U in eV of Co 5.7, polymorph S299, seeded moments: last state (some lines and columns)
Crystal: 30 atoms, lattice volume = 750.703 Å³
Starting moments: Σ|m| = 5.43 μB on 2 of 30 sites
SCF iter   1: dr2=7.06e2  M=1.855 μB ∫|m|=2.346 μB
SCF iter   2: dr2=1.42e2  M=6.000 μB ∫|m|=6.182 μB
SCF iter   9: dr2=3.03e-1  M=6.000 μB ∫|m|=6.100 μB
SCF iter  17: F=-69035.091912 eV  dr2=2.55e-6  M=6.000 μB ∫|m|=6.104 μB
SCF converged after 17 iterations
Magnetization: 6.0000 μB (150.0000 up, 144.0000 down)
Absolute magnetization: 6.0972 μB (∫|ρ↑−ρ↓|, with the PAW one-centre terms)
E sigma→0 (E₀):  -69035.091912 eV

Our DFT code, spin-polarised r²SCAN+U with U in eV of Co 5.71, polymorph S447, seeded moments: free atoms (some lines and columns)
Crystal: 30 atoms, lattice volume = 787.899 Å³
Starting moments: Σ|m| = 12 μB on 3 of 30 sites
SCF iter   1: F=-68442.661593 eV  dr2=7.26e2  M=2.240 μB ∫|m|=3.024 μB
SCF iter   2: F=-68817.553292 eV  dr2=2.71e2  M=11.057 μB ∫|m|=11.334 μB
SCF iter  19: F=-69035.121021 eV  dr2=9.12e-4  M=6.000 μB ∫|m|=6.734 μB
SCF iter  37: F=-69035.140427 eV  dr2=1.37e-6  M=6.000 μB ∫|m|=6.131 μB
SCF converged after 37 iterations
Magnetization: 6.0000 μB (150.0000 up, 144.0000 down)
Absolute magnetization: 6.1236 μB (∫|ρ↑−ρ↓|, with the PAW one-centre terms)
E sigma→0 (E₀):  -69035.140427 eV

Our DFT code, spin-polarised r²SCAN+U with U in eV of Co 5.71, polymorph S447, seeded moments: nominal charges (some lines and columns)
Crystal: 30 atoms, lattice volume = 787.899 Å³
Starting moments: Σ|m| = 11.4 μB on 3 of 30 sites
SCF iter   1: dr2=6.27e2  M=4.448 μB ∫|m|=4.850 μB
SCF iter   2: dr2=1.61e2  M=10.000 μB ∫|m|=10.375 μB
SCF iter  28: F=-69034.836402 eV  dr2=9.70e-5  M=6.000 μB ∫|m|=6.415 μB
SCF iter  54: F=-69034.839184 eV  dr2=2.54e-6  M=6.000 μB ∫|m|=6.117 μB
SCF converged after 54 iterations
Magnetization: 6.0000 μB (150.0000 up, 144.0000 down)
Absolute magnetization: 6.1114 μB (∫|ρ↑−ρ↓|, with the PAW one-centre terms)
E sigma→0 (E₀):  -69034.839184 eV

Our DFT code, spin-polarised r²SCAN+U with U in eV of Co 5.71, polymorph S447, seeded moments: last state (some lines and columns)
Crystal: 30 atoms, lattice volume = 787.899 Å³
Starting moments: Σ|m| = 5.45 μB on 2 of 30 sites
SCF iter   1: dr2=7.28e2  M=2.106 μB ∫|m|=2.716 μB
SCF iter   2: dr2=1.05e2  M=6.000 μB ∫|m|=6.485 μB
SCF iter   9: dr2=7.05e-2  M=6.000 μB ∫|m|=6.116 μB
SCF iter  17: F=-69035.140279 eV  dr2=3.94e-6  M=6.000 μB ∫|m|=6.116 μB
SCF converged after 17 iterations
Magnetization: 6.0000 μB (150.0000 up, 144.0000 down)
Absolute magnetization: 6.1103 μB (∫|ρ↑−ρ↓|, with the PAW one-centre terms)
E sigma→0 (E₀):  -69035.140279 eV

Our DFT code, spin-polarised r²SCAN+U with U in eV of Co 5.6, polymorph S8 (state F3-1), seeded moments: free atoms (some lines and columns)
Crystal: 40 atoms, lattice volume = 1017.239 Å³
Starting moments: Σ|m| = 16 μB on 4 of 40 sites
SCF iter   1: F=-91238.209578 eV  dr2=1.00e3  M=3.251 μB ∫|m|=3.778 μB
SCF iter   2: F=-91785.206099 eV  dr2=3.39e2  M=12.955 μB ∫|m|=13.419 μB
SCF iter  16: F=-92046.340767 eV  dr2=2.37e-3  M=6.000 μB ∫|m|=9.364 μB
SCF iter  31: F=-92046.379101 eV  dr2=2.82e-6  M=6.000 μB ∫|m|=9.612 μB
SCF converged after 31 iterations
Magnetization: 6.0000 μB (199.0000 up, 193.0000 down)
Absolute magnetization: 9.4553 μB (∫|ρ↑−ρ↓|, with the PAW one-centre terms)
E sigma→0 (E₀):  -92046.379101 eV

Our DFT code, spin-polarised r²SCAN+U with U in eV of Co 5.6, polymorph S8 (state F3-1), seeded moments: nominal charges (some lines and columns)
Crystal: 40 atoms, lattice volume = 1017.239 Å³
Starting moments: Σ|m| = 15.2 μB on 4 of 40 sites
SCF iter   1: dr2=8.98e2  M=5.360 μB ∫|m|=5.969 μB
SCF iter   2: dr2=1.95e2  M=10.004 μB ∫|m|=11.708 μB
SCF iter  29: F=-92045.491318 eV  dr2=6.23e-4  M=8.000 μB ∫|m|=10.240 μB
SCF iter  56: F=-92045.414626 eV  dr2=2.93e-6  M=8.000 μB ∫|m|=9.999 μB
SCF converged after 56 iterations
Magnetization: 8.0000 μB (200.0000 up, 192.0000 down)
Absolute magnetization: 9.9110 μB (∫|ρ↑−ρ↓|, with the PAW one-centre terms)
E sigma→0 (E₀):  -92045.414626 eV

Our DFT code, spin-polarised r²SCAN+U with U in eV of Co 5.6, polymorph S8 (state F3-1), seeded moments: last state (some lines and columns)
Crystal: 40 atoms, lattice volume = 1017.239 Å³
Starting moments: Σ|m| = 7.76 μB on 5 of 40 sites
SCF iter   1: dr2=1.00e3  M=2.985 μB ∫|m|=3.306 μB
SCF iter   2: dr2=2.00e2  M=6.853 μB ∫|m|=7.469 μB
SCF iter  11: F=-92046.072292 eV  dr2=6.47e-1  M=6.000 μB ∫|m|=9.692 μB
SCF iter  20: F=-92046.380707 eV  dr2=9.79e-6  M=6.000 μB ∫|m|=9.586 μB
SCF converged after 20 iterations
Magnetization: 6.0000 μB (199.0000 up, 193.0000 down)
Absolute magnetization: 9.4307 μB (∫|ρ↑−ρ↓|, with the PAW one-centre terms)
E sigma→0 (E₀):  -92046.380707 eV

Our DFT code, spin-polarised r²SCAN+U with U in eV of Co 5.61, polymorph S22, seeded moments: free atoms (some lines and columns)
Crystal: 40 atoms, lattice volume = 1002.260 Å³
Starting moments: Σ|m| = 16 μB on 4 of 40 sites
SCF iter   1: F=-91267.334845 eV  dr2=9.71e2  M=3.051 μB ∫|m|=3.763 μB
SCF iter   2: F=-91787.787398 eV  dr2=3.36e2  M=12.482 μB ∫|m|=13.034 μB
SCF iter  18: F=-92046.186137 eV  dr2=8.33e-4  M=6.000 μB ∫|m|=9.401 μB
SCF iter  34: F=-92046.261238 eV  dr2=2.12e-6  M=6.000 μB ∫|m|=9.478 μB
SCF converged after 34 iterations
Magnetization: 6.0000 μB (199.0000 up, 193.0000 down)
Absolute magnetization: 9.3308 μB (∫|ρ↑−ρ↓|, with the PAW one-centre terms)
E sigma→0 (E₀):  -92046.261238 eV

Our DFT code, spin-polarised r²SCAN+U with U in eV of Co 5.61, polymorph S22, seeded moments: nominal charges (some lines and columns)
Crystal: 40 atoms, lattice volume = 1002.260 Å³
Starting moments: Σ|m| = 15.2 μB on 4 of 40 sites
SCF iter   1: dr2=8.74e2  M=4.938 μB ∫|m|=5.793 μB
SCF iter   2: dr2=1.88e2  M=10.000 μB ∫|m|=11.963 μB
SCF iter  33: F=-92045.212784 eV  dr2=1.29e-3  M=8.000 μB ∫|m|=10.388 μB
SCF iter  65: F=-92045.218264 eV  dr2=4.22e-6  M=8.000 μB ∫|m|=9.943 μB
SCF converged after 65 iterations
Magnetization: 8.0000 μB (200.0000 up, 192.0000 down)
Absolute magnetization: 9.8539 μB (∫|ρ↑−ρ↓|, with the PAW one-centre terms)
E sigma→0 (E₀):  -92045.218264 eV

Our DFT code, spin-polarised r²SCAN+U with U in eV of Co 5.61, polymorph S22, seeded moments: last state (some lines and columns)
Crystal: 40 atoms, lattice volume = 1002.260 Å³
Starting moments: Σ|m| = 7.86 μB on 5 of 40 sites
SCF iter   1: dr2=9.75e2  M=2.430 μB ∫|m|=3.009 μB
SCF iter   2: dr2=1.88e2  M=6.035 μB ∫|m|=7.220 μB
SCF iter  12: F=-92046.267975 eV  dr2=2.14e-2  M=6.000 μB ∫|m|=9.951 μB
SCF iter  23: F=-92046.279944 eV  dr2=5.35e-6  M=6.000 μB ∫|m|=9.528 μB
SCF converged after 23 iterations
Magnetization: 6.0000 μB (199.0000 up, 193.0000 down)
Absolute magnetization: 9.3787 μB (∫|ρ↑−ρ↓|, with the PAW one-centre terms)
E sigma→0 (E₀):  -92046.279944 eV

Our DFT code, spin-polarised r²SCAN+U with U in eV of Co 5.67, polymorph S228, seeded moments: free atoms (some lines and columns)
Crystal: 30 atoms, lattice volume = 766.572 Å³
Starting moments: Σ|m| = 12 μB on 3 of 30 sites
SCF iter   1: F=-68458.699033 eV  dr2=7.07e2  M=3.378 μB ∫|m|=3.757 μB
SCF iter   2: F=-68803.741380 eV  dr2=2.88e2  M=10.134 μB ∫|m|=10.537 μB
SCF iter  21: F=-69035.171656 eV  dr2=4.75e-4  M=6.000 μB ∫|m|=6.880 μB
SCF iter  40: F=-69035.202620 eV  dr2=1.04e-6  M=6.000 μB ∫|m|=6.520 μB
SCF converged after 40 iterations
Magnetization: 6.0000 μB (150.0000 up, 144.0000 down)
Absolute magnetization: 6.4939 μB (∫|ρ↑−ρ↓|, with the PAW one-centre terms)
E sigma→0 (E₀):  -69035.202620 eV

Our DFT code, spin-polarised r²SCAN+U with U in eV of Co 5.67, polymorph S228, seeded moments: nominal charges (some lines and columns)
Crystal: 30 atoms, lattice volume = 766.572 Å³
Starting moments: Σ|m| = 11.4 μB on 3 of 30 sites
SCF iter   1: dr2=6.21e2  M=4.558 μB ∫|m|=5.133 μB
SCF iter   2: dr2=1.41e2  M=10.000 μB ∫|m|=10.445 μB
SCF iter  28: F=-69034.968415 eV  dr2=1.61e-3  M=6.000 μB ∫|m|=7.149 μB
SCF iter  55: F=-69034.990200 eV  dr2=1.28e-6  M=6.000 μB ∫|m|=6.518 μB
SCF converged after 55 iterations
Magnetization: 6.0000 μB (150.0000 up, 144.0000 down)
Absolute magnetization: 6.4924 μB (∫|ρ↑−ρ↓|, with the PAW one-centre terms)
E sigma→0 (E₀):  -69034.990200 eV

Our DFT code, spin-polarised r²SCAN+U with U in eV of Co 5.67, polymorph S228, seeded moments: last state (some lines and columns)
Crystal: 30 atoms, lattice volume = 766.572 Å³
Starting moments: Σ|m| = 5.46 μB on 2 of 30 sites
SCF iter   1: dr2=7.12e2  M=2.877 μB ∫|m|=3.253 μB
SCF iter   2: dr2=1.31e2  M=6.001 μB ∫|m|=6.157 μB
SCF iter   9: dr2=2.98e-1  M=6.000 μB ∫|m|=6.118 μB
SCF iter  17: F=-69035.202553 eV  dr2=4.06e-6  M=6.000 μB ∫|m|=6.127 μB
SCF converged after 17 iterations
Magnetization: 6.0000 μB (150.0000 up, 144.0000 down)
Absolute magnetization: 6.1200 μB (∫|ρ↑−ρ↓|, with the PAW one-centre terms)
E sigma→0 (E₀):  -69035.202553 eV

Our DFT code, spin-polarised r²SCAN+U with U in eV of Co 6.03, polymorph S26, seeded moments: free atoms (some lines and columns)
Crystal: 40 atoms, lattice volume = 935.438 Å³
Starting moments: Σ|m| = 16 μB on 4 of 40 sites
SCF iter   1: F=-91331.329284 eV  dr2=8.98e2  M=2.881 μB ∫|m|=3.831 μB
SCF iter   2: F=-91801.844813 eV  dr2=3.18e2  M=12.367 μB ∫|m|=12.881 μB
SCF iter  29: F=-92045.538909 eV  dr2=1.14e-5  M=6.000 μB ∫|m|=10.873 μB
SCF iter  56: F=-92045.552919 eV  dr2=2.96e-6  M=6.000 μB ∫|m|=10.867 μB
SCF converged after 56 iterations
Magnetization: 6.0000 μB (199.0000 up, 193.0000 down)
Absolute magnetization: 10.6464 μB (∫|ρ↑−ρ↓|, with the PAW one-centre terms)
E sigma→0 (E₀):  -92045.552919 eV

Our DFT code, spin-polarised r²SCAN+U with U in eV of Co 6.03, polymorph S26, seeded moments: nominal charges (some lines and columns)
Crystal: 40 atoms, lattice volume = 935.438 Å³
Starting moments: Σ|m| = 15.2 μB on 4 of 40 sites
SCF iter   1: dr2=7.73e2  M=5.975 μB ∫|m|=6.755 μB
SCF iter   2: dr2=1.66e2  M=10.000 μB ∫|m|=11.972 μB
SCF iter  39: F=-92044.909876 eV  dr2=5.45e-5  M=8.000 μB ∫|m|=10.909 μB
SCF iter  76: F=-92044.922723 eV  dr2=2.95e-6  M=8.000 μB ∫|m|=10.901 μB
SCF converged after 76 iterations
Magnetization: 8.0000 μB (200.0000 up, 192.0000 down)
Absolute magnetization: 10.7531 μB (∫|ρ↑−ρ↓|, with the PAW one-centre terms)
E sigma→0 (E₀):  -92044.922723 eV

Our DFT code, spin-polarised r²SCAN+U with U in eV of Co 6.03, polymorph S26, seeded moments: last state (some lines and columns)
Crystal: 40 atoms, lattice volume = 935.438 Å³
Starting moments: Σ|m| = 6.19 μB on 3 of 40 sites
SCF iter   1: dr2=8.97e2  M=2.452 μB ∫|m|=3.276 μB
SCF iter   2: dr2=1.73e2  M=6.000 μB ∫|m|=6.598 μB
SCF iter  14: F=-92045.412932 eV  dr2=1.67e-3  M=6.000 μB ∫|m|=8.353 μB
SCF iter  26: F=-92045.437675 eV  dr2=8.75e-6  M=6.000 μB ∫|m|=8.696 μB
SCF converged after 26 iterations
Magnetization: 6.0000 μB (199.0000 up, 193.0000 down)
Absolute magnetization: 8.5838 μB (∫|ρ↑−ρ↓|, with the PAW one-centre terms)
E sigma→0 (E₀):  -92045.437675 eV

Our DFT code, spin-polarised r²SCAN+U with U in eV of Co 5.63, polymorph S28, seeded moments: free atoms (some lines and columns)
Crystal: 40 atoms, lattice volume = 959.487 Å³
Starting moments: Σ|m| = 16 μB on 4 of 40 sites
SCF iter   1: F=-91248.145640 eV  dr2=9.92e2  M=4.046 μB ∫|m|=4.511 μB
SCF iter   2: F=-91784.775021 eV  dr2=3.37e2  M=13.419 μB ∫|m|=13.853 μB
SCF iter  16: F=-92045.917597 eV  dr2=1.51e-2  M=6.000 μB ∫|m|=9.439 μB
SCF iter  30: F=-92045.988633 eV  dr2=4.56e-6  M=6.000 μB ∫|m|=9.700 μB
SCF converged after 30 iterations
Magnetization: 6.0000 μB (199.0000 up, 193.0000 down)
Absolute magnetization: 9.5363 μB (∫|ρ↑−ρ↓|, with the PAW one-centre terms)
E sigma→0 (E₀):  -92045.988633 eV

Our DFT code, spin-polarised r²SCAN+U with U in eV of Co 5.63, polymorph S28, seeded moments: nominal charges (some lines and columns)
Crystal: 40 atoms, lattice volume = 959.487 Å³
Starting moments: Σ|m| = 15.2 μB on 4 of 40 sites
SCF iter   1: dr2=8.93e2  M=5.859 μB ∫|m|=6.376 μB
SCF iter   2: dr2=1.84e2  M=10.000 μB ∫|m|=11.789 μB
SCF iter  36: F=-92045.117103 eV  dr2=1.25e-4  M=8.000 μB ∫|m|=9.814 μB
SCF iter  70: F=-92045.095664 eV  dr2=2.76e-6  M=8.000 μB ∫|m|=9.924 μB
SCF converged after 70 iterations
Magnetization: 8.0000 μB (200.0000 up, 192.0000 down)
Absolute magnetization: 9.8302 μB (∫|ρ↑−ρ↓|, with the PAW one-centre terms)
E sigma→0 (E₀):  -92045.095664 eV

Our DFT code, spin-polarised r²SCAN+U with U in eV of Co 5.63, polymorph S28, seeded moments: last state (some lines and columns)
Crystal: 40 atoms, lattice volume = 959.487 Å³
Starting moments: Σ|m| = 7.81 μB on 5 of 40 sites
SCF iter   1: dr2=9.90e2  M=3.686 μB ∫|m|=3.896 μB
SCF iter   2: dr2=1.92e2  M=6.147 μB ∫|m|=7.159 μB
SCF iter  13: F=-92045.995402 eV  dr2=1.86e-2  M=6.000 μB ∫|m|=9.899 μB
SCF iter  24: F=-92046.007021 eV  dr2=4.89e-6  M=6.000 μB ∫|m|=9.758 μB
SCF converged after 24 iterations
Magnetization: 6.0000 μB (199.0000 up, 193.0000 down)
Absolute magnetization: 9.5919 μB (∫|ρ↑−ρ↓|, with the PAW one-centre terms)
E sigma→0 (E₀):  -92046.007021 eV

Our DFT code, spin-polarised r²SCAN+U with U in eV of Co 5.65, polymorph S48, seeded moments: free atoms (some lines and columns)
Crystal: 30 atoms, lattice volume = 723.345 Å³
Starting moments: Σ|m| = 12 μB on 3 of 30 sites
SCF iter   1: F=-68499.708805 eV  dr2=6.61e2  M=2.879 μB ∫|m|=3.327 μB
SCF iter   2: F=-68807.332938 eV  dr2=2.84e2  M=10.125 μB ∫|m|=10.502 μB
SCF iter  33: F=-69035.304643 eV  dr2=7.24e-6  M=6.000 μB ∫|m|=6.953 μB
SCF iter  65: F=-69035.312532 eV  dr2=2.77e-6  M=6.000 μB ∫|m|=6.949 μB
SCF converged after 65 iterations
Magnetization: 6.0000 μB (150.0000 up, 144.0000 down)
Absolute magnetization: 6.9024 μB (∫|ρ↑−ρ↓|, with the PAW one-centre terms)
E sigma→0 (E₀):  -69035.312532 eV

Our DFT code, spin-polarised r²SCAN+U with U in eV of Co 5.65, polymorph S48, seeded moments: nominal charges (some lines and columns)
Crystal: 30 atoms, lattice volume = 723.345 Å³
Starting moments: Σ|m| = 11.4 μB on 3 of 30 sites
SCF iter   1: dr2=5.81e2  M=4.081 μB ∫|m|=4.585 μB
SCF iter   2: dr2=1.24e2  M=10.000 μB ∫|m|=10.482 μB
SCF iter  11: F=-68995.751701 eV  dr2=4.94e1  M=6.000 μB ∫|m|=9.103 μB
SCF iter  20: F=-69035.272704 eV  dr2=2.50e-7  M=6.000 μB ∫|m|=6.989 μB
SCF converged after 20 iterations
Magnetization: 6.0000 μB (150.0000 up, 144.0000 down)
Absolute magnetization: 6.9405 μB (∫|ρ↑−ρ↓|, with the PAW one-centre terms)
E sigma→0 (E₀):  -69035.272704 eV

Our DFT code, spin-polarised r²SCAN+U with U in eV of Co 5.65, polymorph S48, seeded moments: last state (some lines and columns)
Crystal: 30 atoms, lattice volume = 723.345 Å³
Starting moments: Σ|m| = 5.49 μB on 2 of 30 sites
SCF iter   1: dr2=6.67e2  M=2.471 μB ∫|m|=2.906 μB
SCF iter   2: dr2=1.27e2  M=6.000 μB ∫|m|=6.198 μB
SCF iter   9: dr2=2.32e-1  M=6.000 μB ∫|m|=6.139 μB
SCF iter  16: F=-69035.311558 eV  dr2=1.36e-5  M=6.000 μB ∫|m|=6.137 μB
SCF converged after 16 iterations
Magnetization: 6.0000 μB (150.0000 up, 144.0000 down)
Absolute magnetization: 6.1301 μB (∫|ρ↑−ρ↓|, with the PAW one-centre terms)
E sigma→0 (E₀):  -69035.311558 eV
